# More states and competing phases in DFT: MnV3Pd2F21

DFT here is VASP in r²SCAN+rVV10.

V4Pd3F24, as DFT relaxed it:
P1; a 4.898, b 8.518, c 18.608, α 98.7, β 90.1, γ 90.1
V 0.583 0.626 0.378
V 0.583 0.872 0.122
V 0.583 0.120 0.863
V 0.584 0.380 0.638
V 0.082 0.125 0.378
V 0.083 0.372 0.122
V 0.085 0.622 0.862
V 0.084 0.880 0.638
Pd 0.084 0.747 0.250
Pd 0.083 0.503 0.507
Pd 0.083 0.998 0.994
Pd 0.580 0.248 0.250
Pd 0.583 0.004 0.507
Pd 0.586 0.497 0.993
F 0.245 0.544 0.181
F 0.429 0.956 0.815
F 0.887 0.600 0.319
F 0.726 0.993 0.926
F 0.736 0.287 0.927
F 0.731 0.490 0.438
F 0.430 0.456 0.320
F 0.886 0.850 0.064
F 0.435 0.256 0.815
F 0.732 0.735 0.181
F 0.431 0.213 0.573
F 0.884 0.104 0.815
F 0.289 0.145 0.927
F 0.937 0.507 0.063
F 0.277 0.649 0.437
F 0.284 0.397 0.686
F 0.734 0.796 0.437
F 0.436 0.762 0.319
F 0.431 0.703 0.062
F 0.878 0.356 0.573
F 0.238 0.045 0.686
F 0.733 0.245 0.685
F 0.941 0.007 0.574
F 0.280 0.896 0.181
F 0.737 0.042 0.182
F 0.931 0.456 0.815
F 0.389 0.100 0.319
F 0.228 0.494 0.927
F 0.236 0.788 0.927
F 0.230 0.991 0.439
F 0.931 0.955 0.320
F 0.384 0.353 0.063
F 0.936 0.756 0.815
F 0.227 0.237 0.181
F 0.933 0.713 0.573
F 0.386 0.604 0.815
F 0.790 0.645 0.927
F 0.433 0.009 0.064
F 0.775 0.150 0.437
F 0.783 0.896 0.685
F 0.232 0.295 0.436
F 0.935 0.260 0.318
F 0.922 0.201 0.063
F 0.379 0.856 0.574
F 0.738 0.545 0.685
F 0.232 0.744 0.685
F 0.439 0.507 0.574
F 0.782 0.393 0.181
V has 6 F at 1.71–1.87 Å; Pd has 6 F at 2.13–2.17 Å.

The relaxation of V4Pd3F24 on the coarser k-mesh, printed by the script:
step   energy/eV  volume/Å³  force/(eV/Å)  pressure/GPa  cycles
   1  -547.73277    781.574         0.311         1.343       5
   2  -547.76419    766.039        0.3198         1.811      13
   3  -547.84789     767.79         0.104        -0.076      23
   4   -547.8482     767.73        0.0804        -0.211      16
   5  -547.85802    767.213        0.0511         0.027      16
   6   -547.8585    767.155        0.0528         0.072      16
   7  -547.86219    767.376        0.0295         0.013      12

VASP's OSZICAR for V4Pd3F24, on the final 5×3×2 k-mesh:
       N       E                     dE             d eps       ncg     rms          rms(c)
DAV:   1    -0.547862345465E+03   -0.54786E+03   -0.21689E-04 24000   0.809E-02    0.162E-02
DAV:   2    -0.547862345466E+03   -0.10041E-08   -0.16638E-05 18735   0.375E-02    0.133E-02
DAV:   3    -0.547862344875E+03    0.59082E-06   -0.93093E-06 13965   0.274E-02    0.915E-03
DAV:   4    -0.547862345501E+03   -0.62576E-06   -0.62520E-06 13980   0.245E-02    0.893E-03
DAV:   5    -0.547862346162E+03   -0.66083E-06   -0.42049E-06 13920   0.186E-02
   1 F= -.54786235E+03 E0= -.54786235E+03  d E =-.163727E-11  mag=    16.0000

MnV3Pd2F20, as DFT relaxed it:
P21; a 5.352, b 13.507, c 8.932, α 90.0, β 93.4, γ 90.0
Mn 2a 0.766 0.158 0.164
V 2a 0.265 0.344 0.158
V 2a 0.269 0.155 0.659
V 2a 0.768 0.345 0.659
Pd 2a 0.251 0.004 0.003
Pd 2a 0.750 0.001 0.500
F 2a 0.746 0.683 0.529
F 2a 0.458 0.275 0.695
F 2a 0.232 0.314 0.972
F 2a 0.051 0.774 0.803
F 2a 0.265 0.131 0.861
F 2a 0.408 0.963 0.377
F 2a 0.084 0.460 0.122
F 2a 0.409 0.545 0.872
F 2a 0.235 0.873 0.139
F 2a 0.092 0.038 0.622
F 2a 0.936 0.914 0.341
F 2a 0.556 0.415 0.151
F 2a 0.563 0.084 0.661
F 2a 0.945 0.590 0.844
F 2a 0.538 0.725 0.808
F 2a 0.957 0.226 0.690
F 2a 0.248 0.683 0.027
F 2a 0.740 0.319 0.471
F 2a 0.731 0.869 0.641
F 2a 0.774 0.131 0.365
Mn has 6 F at 1.73–1.89 Å; V has 6 F at 1.71–1.99 Å; Pd has 6 F at 2.12–2.18 Å.

The relaxation of MnV3Pd2F20 on the coarser k-mesh, printed by the script:
step   energy/eV  volume/Å³  force/(eV/Å)  pressure/GPa  cycles
   1  -461.34755    675.311         0.453         1.229       5
   2  -461.33673    661.891        0.4569         1.685      12
   3  -461.39671    668.037        0.1109         0.005      15
   4  -461.40385     666.73        0.1065        -0.348      15
   5  -461.42555    667.697        0.0435         0.168      13
   6  -461.42361    667.595        0.0573         0.264      13
   7  -461.43097    667.183        0.0391        -0.032      15
   8  -461.43206    665.014        0.0603        -0.031      14
   9  -461.43584     662.87        0.0494         0.019      15
  10  -461.44153    658.378          0.14         0.134      14
  11  -461.44766    654.201        0.2041         -0.08      14
  12  -461.44926    650.069        0.1952        -0.248      14
  13  -461.46034    646.503        0.1561        -0.101      14
  14  -461.46175    642.311        0.1822        -0.263      14
  15  -461.46536    644.249          0.14         0.179      14
  16  -461.46783    642.223        0.0826         0.096      14
  17   -461.4686    639.593        0.1183        -0.013      16
  18  -461.46937    642.754        0.1149         0.074      14
  19  -461.47183    642.754        0.1163         0.132       5
  20  -461.44879    655.692        0.1251        -0.534      15
  21  -461.47436    644.505        0.0312        -0.063      13

VASP's OSZICAR for MnV3Pd2F20, on the final 5×3×2 k-mesh:
       N       E                     dE             d eps       ncg     rms          rms(c)
DAV:   1    -0.461474470598E+03   -0.46147E+03   -0.24042E-04 29475   0.844E-02    0.924E-03
DAV:   2    -0.461474472309E+03   -0.17110E-05   -0.16489E-05 15600   0.405E-02    0.793E-03
DAV:   3    -0.461474473072E+03   -0.76281E-06   -0.87977E-06 12480   0.309E-02    0.617E-03
DAV:   4    -0.461474474170E+03   -0.10981E-05   -0.62629E-06 12480   0.287E-02    0.447E-03
DAV:   5    -0.461474474760E+03   -0.59047E-06   -0.49816E-06 12480   0.238E-02
   1 F= -.46147447E+03 E0= -.46147447E+03  d E =-.889031E-33  mag=    20.0000

MnV3Pd2F22, as DFT relaxed it:
P1; a 7.290, b 7.360, c 14.121, α 99.4, β 94.7, γ 91.7
Mn 0.261 0.915 0.368
Mn 0.761 0.414 0.367
V 0.680 0.106 0.129
V 0.348 0.452 0.633
V 0.654 0.510 0.873
V 0.179 0.607 0.129
V 0.848 0.953 0.632
V 0.152 0.012 0.872
Pd 0.259 0.417 0.367
Pd 0.348 0.954 0.631
Pd 0.759 0.916 0.367
Pd 0.848 0.455 0.631
F 0.701 0.733 0.854
F 0.316 0.997 0.962
F 0.191 0.428 0.038
F 0.370 0.005 0.487
F 0.067 0.862 0.589
F 0.103 0.771 0.063
F 0.543 0.501 0.404
F 0.231 0.373 0.511
F 0.459 0.061 0.158
F 0.762 0.972 0.223
F 0.818 0.632 0.330
F 0.465 0.526 0.756
F 0.155 0.821 0.248
F 0.413 0.669 0.595
F 0.068 0.784 0.850
F 0.905 0.192 0.139
F 0.129 0.548 0.673
F 0.813 0.434 0.778
F 0.784 0.738 0.669
F 0.477 0.826 0.332
F 0.476 0.577 0.941
F 0.203 0.700 0.410
F 0.207 0.234 0.855
F 0.819 0.502 0.963
F 0.693 0.926 0.038
F 0.871 0.504 0.487
F 0.567 0.359 0.591
F 0.606 0.269 0.061
F 0.042 0.002 0.404
F 0.729 0.871 0.511
F 0.959 0.559 0.158
F 0.263 0.471 0.223
F 0.318 0.131 0.330
F 0.969 0.033 0.755
F 0.655 0.321 0.248
F 0.912 0.169 0.595
F 0.575 0.282 0.851
F 0.404 0.693 0.138
F 0.629 0.045 0.674
F 0.312 0.931 0.777
F 0.282 0.236 0.669
F 0.978 0.326 0.331
F 0.976 0.083 0.941
F 0.703 0.200 0.409
Mn has 6 F at 1.81–1.82 Å; V has 5 or 6 F at 1.69–2.08 Å, not counting any longer bonds; Pd has 6 F at 2.13–2.16 Å.

The relaxation of MnV3Pd2F22 on the coarser k-mesh, printed by the script:
step   energy/eV  volume/Å³  force/(eV/Å)  pressure/GPa  cycles
   1  -480.84662    753.707        0.5115         1.251      38
   2  -480.84491    738.727        0.5127         1.714      15
   3  -480.91218    743.341        0.2226          0.01      29
   4  -480.90456    746.512        0.1582        -0.542      17
   5  -480.92889    745.368        0.0905        -0.016      15
   6  -480.92981    746.098        0.0908        -0.056      17
   7  -480.93842    744.312        0.0283        -0.013      15

VASP's OSZICAR for MnV3Pd2F22, on the final 3×3×2 k-mesh:
       N       E                     dE             d eps       ncg     rms          rms(c)
DAV:   1     0.142925058606E+05    0.14293E+05   -0.23870E+05 13920   0.214E+03
DAV:   2     0.248717752902E+04   -0.11805E+05   -0.11234E+05 16200   0.119E+03
DAV:   3    -0.269795171442E+03   -0.27570E+04   -0.25662E+04 23535   0.616E+02
DAV:   4    -0.733918741424E+03   -0.46412E+03   -0.42924E+03 25200   0.329E+02
DAV:   5    -0.794714629695E+03   -0.60796E+02   -0.57311E+02 25170   0.105E+02
DAV:   6    -0.805229570296E+03   -0.10515E+02   -0.10068E+02 25140   0.448E+01    0.815E+01
DAV:   7    -0.504678212131E+03    0.30055E+03   -0.12335E+02 22215   0.967E+01    0.471E+01
DAV:   8    -0.482442892862E+03    0.22235E+02   -0.12072E+02 24000   0.703E+01    0.381E+01
DAV:   9    -0.480193262675E+03    0.22496E+01   -0.23302E+01 23760   0.312E+01    0.345E+01
DAV:  10    -0.480752815300E+03   -0.55955E+00   -0.30631E+00 24990   0.108E+01    0.328E+01
DAV:  11    -0.480712431001E+03    0.40384E-01   -0.73329E-01 24090   0.547E+00    0.316E+01
DAV:  12    -0.481039351363E+03   -0.32692E+00   -0.29043E+00 22545   0.159E+01    0.225E+01
DAV:  13    -0.480494320327E+03    0.54503E+00   -0.55448E+00 24150   0.176E+01    0.104E+01
DAV:  14    -0.480829343851E+03   -0.33502E+00   -0.10913E+00 23625   0.129E+01    0.642E+00
DAV:  15    -0.480972272620E+03   -0.14293E+00   -0.38403E-01 24060   0.510E+00    0.331E+00
DAV:  16    -0.480949193316E+03    0.23079E-01   -0.27838E-01 24810   0.422E+00    0.126E+00
DAV:  17    -0.480950756896E+03   -0.15636E-02   -0.45754E-02 25065   0.153E+00    0.103E+00
DAV:  18    -0.480950806839E+03   -0.49944E-04   -0.53455E-03 25035   0.626E-01    0.890E-01
DAV:  19    -0.480951412261E+03   -0.60542E-03   -0.13259E-02 23175   0.140E+00    0.517E-01
DAV:  20    -0.480951587795E+03   -0.17553E-03   -0.97804E-03 24735   0.778E-01    0.429E-01
DAV:  21    -0.480952201418E+03   -0.61362E-03   -0.32191E-03 24585   0.413E-01    0.365E-01
DAV:  22    -0.480952840024E+03   -0.63861E-03   -0.22996E-03 24780   0.318E-01    0.319E-01
DAV:  23    -0.480953861175E+03   -0.10212E-02   -0.69002E-03 23130   0.556E-01    0.278E-01
DAV:  24    -0.480954705096E+03   -0.84392E-03   -0.40966E-03 25005   0.293E-01    0.202E-01
DAV:  25    -0.480955056918E+03   -0.35182E-03   -0.10280E-03 24360   0.247E-01    0.148E-01
DAV:  26    -0.480955334748E+03   -0.27783E-03   -0.84522E-04 22095   0.168E-01    0.132E-01
DAV:  27    -0.480955433100E+03   -0.98353E-04   -0.25939E-04 17505   0.900E-02    0.115E-01
DAV:  28    -0.480955600413E+03   -0.16731E-03   -0.53899E-04 20310   0.156E-01    0.104E-01
DAV:  29    -0.480955716152E+03   -0.11574E-03   -0.59247E-04 18960   0.133E-01    0.847E-02
DAV:  30    -0.480955813782E+03   -0.97631E-04   -0.13740E-03 22890   0.233E-01    0.658E-02
DAV:  31    -0.480955899503E+03   -0.85720E-04   -0.10171E-03 22170   0.152E-01    0.484E-02
DAV:  32    -0.480955953690E+03   -0.54187E-04   -0.17461E-04 14445   0.802E-02    0.283E-02
DAV:  33    -0.480955961556E+03   -0.78663E-05   -0.12536E-04 13455   0.901E-02
   1 F= -.48095596E+03 E0= -.48095596E+03  d E =-.351665E-34  mag=    15.9997

V2PdF12, as DFT relaxed it:
P-3; a 4.859, b 4.859, c 9.015, α 90.0, β 90.0, γ 120.0
V 2d 0.667 0.333 0.229
Pd 1b 0.000 0.000 0.500
F 6g 0.327 0.967 0.868
F 6g 0.034 0.660 0.639
V has 6 F at 1.71–1.87 Å; Pd has 6 F at 2.14 Å.

The relaxation of V2PdF12 on the coarser k-mesh, printed by the script:
step   energy/eV  volume/Å³  force/(eV/Å)  pressure/GPa  cycles
   1  -126.37826    187.688        0.3077         1.199      36
   2  -126.38272    183.959        0.3255         1.707      13
   3  -126.39911    184.483        0.0807         0.087      14
   4  -126.39975    184.314        0.0096        -0.095      13

VASP's OSZICAR for V2PdF12, on the final 6×6×3 k-mesh:
       N       E                     dE             d eps       ncg     rms          rms(c)
DAV:   1     0.347738178937E+04    0.34774E+04   -0.66295E+04  8128   0.207E+03
DAV:   2     0.467108689023E+03   -0.30103E+04   -0.28795E+04  9868   0.120E+03
DAV:   3    -0.148286032720E+03   -0.61539E+03   -0.57526E+03 14120   0.549E+02
DAV:   4    -0.212546875772E+03   -0.64261E+02   -0.61533E+02 14744   0.221E+02
DAV:   5    -0.216099114018E+03   -0.35522E+01   -0.34474E+01 14304   0.471E+01
DAV:   6    -0.216416538070E+03   -0.31742E+00   -0.31034E+00 14624   0.140E+01    0.410E+01
DAV:   7    -0.133957948690E+03    0.82459E+02   -0.23016E+01 12760   0.815E+01    0.256E+01
DAV:   8    -0.137722608205E+03   -0.37647E+01   -0.57056E+01 14072   0.111E+02    0.495E+01
DAV:   9    -0.133527893983E+03    0.41947E+01   -0.58291E+00 14180   0.292E+01    0.392E+01
DAV:  10    -0.134168039739E+03   -0.64015E+00   -0.32196E-01 13880   0.608E+00    0.393E+01
DAV:  11    -0.131516050299E+03    0.26520E+01   -0.28442E-01 12944   0.153E+01    0.343E+01
DAV:  12    -0.131167237274E+03    0.34881E+00   -0.22617E-01 13720   0.486E+00    0.329E+01
DAV:  13    -0.133836348588E+03   -0.26691E+01   -0.13230E+00 13184   0.144E+01    0.419E+01
DAV:  14    -0.133421465178E+03    0.41488E+00   -0.56630E-01 13896   0.126E+01    0.399E+01
DAV:  15    -0.134659318736E+03   -0.12379E+01   -0.34702E-01 13212   0.776E+00    0.430E+01
DAV:  16    -0.128209460281E+03    0.64499E+01   -0.84283E+00 13584   0.413E+01    0.274E+01
DAV:  17    -0.122214509557E+03    0.59950E+01   -0.34657E+00 14312   0.332E+01    0.215E+01
DAV:  18    -0.107195275123E+03    0.15019E+02   -0.15113E+01 13408   0.512E+01    0.321E+01
DAV:  19    -0.111219878971E+03   -0.40246E+01   -0.20149E+00 12720   0.142E+01    0.291E+01
DAV:  20    -0.109714108793E+03    0.15058E+01   -0.27631E-01 12096   0.430E+00    0.304E+01
DAV:  21    -0.122405344894E+03   -0.12691E+02   -0.96079E+00 13232   0.381E+01    0.203E+01
DAV:  22    -0.122682847295E+03   -0.27750E+00   -0.13704E+00 14200   0.131E+01    0.209E+01
DAV:  23    -0.121583649280E+03    0.10992E+01   -0.15364E+00 14200   0.205E+01    0.199E+01
DAV:  24    -0.118459603919E+03    0.31240E+01   -0.92072E-01 14448   0.132E+01    0.233E+01
DAV:  25    -0.122722487917E+03   -0.42629E+01   -0.12224E+00 14020   0.163E+01    0.190E+01
DAV:  26    -0.125278528014E+03   -0.25560E+01   -0.74886E-01 14152   0.137E+01    0.156E+01
DAV:  27    -0.126918325988E+03   -0.16398E+01   -0.14196E+00 13864   0.175E+01    0.917E+00
DAV:  28    -0.126601745111E+03    0.31658E+00   -0.53991E-01 14720   0.101E+01    0.908E+00
DAV:  29    -0.126873199712E+03   -0.27145E+00   -0.14310E-01 13464   0.598E+00    0.693E+00
DAV:  30    -0.126850726939E+03    0.22473E-01   -0.12299E-01 13984   0.621E+00    0.465E+00
DAV:  31    -0.126776485786E+03    0.74241E-01   -0.35876E-02 14576   0.323E+00    0.382E+00
DAV:  32    -0.126704762122E+03    0.71724E-01   -0.20035E-02 13848   0.273E+00    0.384E+00
DAV:  33    -0.126657958970E+03    0.46803E-01   -0.13603E-02 13672   0.266E+00    0.328E+00
DAV:  34    -0.126617338042E+03    0.40621E-01   -0.85679E-03 14536   0.128E+00    0.336E+00
DAV:  35    -0.126595285381E+03    0.22053E-01   -0.12923E-03 14168   0.696E-01    0.332E+00
DAV:  36    -0.126487219979E+03    0.10807E+00   -0.16751E-02 13472   0.355E+00    0.328E+00
DAV:  37    -0.126428493792E+03    0.58726E-01   -0.16331E-02 14032   0.210E+00    0.339E+00
DAV:  38    -0.126429619603E+03   -0.11258E-02   -0.28730E-03 14128   0.576E-01    0.327E+00
DAV:  39    -0.126430520818E+03   -0.90122E-03   -0.46213E-04 14088   0.349E-01    0.314E+00
DAV:  40    -0.126430046203E+03    0.47461E-03   -0.41444E-03 13616   0.124E+00    0.267E+00
DAV:  41    -0.126429443028E+03    0.60318E-03   -0.26169E-02 13712   0.302E+00    0.154E+00
DAV:  42    -0.126414355578E+03    0.15087E-01   -0.21504E-02 14312   0.211E+00    0.101E+00
DAV:  43    -0.126411012517E+03    0.33431E-02   -0.45682E-03 14056   0.740E-01    0.894E-01
DAV:  44    -0.126406702807E+03    0.43097E-02   -0.11360E-03 13456   0.572E-01    0.783E-01
DAV:  45    -0.126400089904E+03    0.66129E-02   -0.13546E-02 13424   0.225E+00    0.231E-01
DAV:  46    -0.126399559747E+03    0.53016E-03   -0.38114E-03 13960   0.590E-01    0.319E-01
DAV:  47    -0.126400977115E+03   -0.14174E-02   -0.83029E-04 13840   0.466E-01    0.114E-01
DAV:  48    -0.126400989148E+03   -0.12033E-04   -0.15394E-04 12616   0.155E-01    0.105E-01
DAV:  49    -0.126400933798E+03    0.55350E-04   -0.45790E-05 11200   0.102E-01    0.913E-02
DAV:  50    -0.126400909184E+03    0.24614E-04   -0.44775E-05  9904   0.129E-01    0.777E-02
DAV:  51    -0.126400875757E+03    0.33427E-04   -0.64890E-05 10712   0.105E-01    0.710E-02
DAV:  52    -0.126400877733E+03   -0.19762E-05   -0.54058E-05  9168   0.118E-01    0.583E-02
DAV:  53    -0.126400873865E+03    0.38687E-05   -0.36701E-05  8000   0.506E-02
   1 F= -.12640087E+03 E0= -.12640087E+03  d E =-.435190E-17  mag=     1.9997

MnF3, as DFT relaxed it:
C2/c; a 8.896, b 5.083, c 5.373, α 90.0, β 124.2, γ 90.0
Mn 4d 0.250 0.250 0.500
F 4e 0.000 0.648 0.750
F 8f 0.200 0.043 0.755
Mn has 6 F at 1.87–1.97 Å.

The relaxation of MnF3 on the coarser k-mesh, printed by the script:
step  energy/eV  volume/Å³  force/(eV/Å)  pressure/GPa  cycles
   1   -71.8471    109.342        0.0258        -1.186      20
   2  -71.85827    107.169        0.0339        -0.449      16
   3  -71.87693      103.3        0.0951        -0.567      15
   4  -71.88044    103.133        0.0599         0.565      14
   5  -71.88842    102.323        0.0415         0.127      15
   6  -71.89146    100.429        0.0418        -0.417      15
   7  -71.89175    100.199         0.015         0.128      12
   8  -71.89248     100.51         0.006          0.07      14

VASP's OSZICAR for MnF3, on the final 8×8×8 k-mesh:
       N       E                     dE             d eps       ncg     rms          rms(c)
DAV:   1     0.134472602568E+04    0.13447E+04   -0.44578E+04 47461   0.250E+03
DAV:   2     0.821799764304E+02   -0.12625E+04   -0.11799E+04 47950   0.121E+03
DAV:   3    -0.101324082127E+03   -0.18350E+03   -0.17264E+03 58093   0.452E+02
DAV:   4    -0.111263794070E+03   -0.99397E+01   -0.96459E+01 57949   0.116E+02
DAV:   5    -0.111619766030E+03   -0.35597E+00   -0.34893E+00 55576   0.191E+01
DAV:   6    -0.111643549700E+03   -0.23784E-01   -0.23602E-01 57264   0.507E+00    0.266E+01
DAV:   7    -0.753182266593E+02    0.36325E+02   -0.23137E+01 47704   0.106E+02    0.119E+01
DAV:   8    -0.718713265205E+02    0.34469E+01   -0.15121E+01 56400   0.858E+01    0.607E+00
DAV:   9    -0.719670055258E+02   -0.95679E-01   -0.61938E-01 54591   0.166E+01    0.420E+00
DAV:  10    -0.718496995657E+02    0.11731E+00   -0.79840E-01 49256   0.125E+01    0.148E+00
DAV:  11    -0.718771501882E+02   -0.27451E-01   -0.55018E-02 54728   0.616E+00    0.673E-01
DAV:  12    -0.718840232586E+02   -0.68731E-02   -0.16109E-02 52872   0.346E+00    0.250E-01
DAV:  13    -0.718856761579E+02   -0.16529E-02   -0.32770E-03 54592   0.222E+00    0.181E-01
DAV:  14    -0.718861585696E+02   -0.48241E-03   -0.10336E-03 52664   0.128E+00    0.546E-02
DAV:  15    -0.718862137851E+02   -0.55216E-04   -0.11030E-04 56608   0.226E-01    0.355E-02
DAV:  16    -0.718862427771E+02   -0.28992E-04   -0.40275E-05 51112   0.136E-01    0.166E-02
DAV:  17    -0.718862532077E+02   -0.10431E-04   -0.37416E-06 27320   0.906E-02    0.740E-03
DAV:  18    -0.718862568180E+02   -0.36103E-05   -0.21633E-06 24168   0.601E-02    0.286E-03
DAV:  19    -0.718862575735E+02   -0.75548E-06   -0.16948E-06 22392   0.275E-02
   1 F= -.71886258E+02 E0= -.71885101E+02  d E =-.231303E-02  mag=     8.0000

Further known sources of error: the choice of spin order or orbital filling.
